# A search for the easiest sulfiding for S43: K2CrPdO5

Its self-consistent runs, the preliminary ones and those for corrections included. Energies and band edges depend on the cutoff and k-points, and different programs and functionals share no zero
| Program | Functional | Cutoff (eV) | Cell | Å³/atom | k-points | Energy (eV) | Pressure (GPa) | Largest force (eV/Å) |
| --- | --- | --- | --- | --- | --- | --- | --- | --- |
| VASP | r2scan+rvv10 (spin) | 500 | Pd2O2 | 12.539 | 18 | −56.13627 |  | 0.0000 |
| VASP | r2scan+rvv10 | 600 | Pd2O2 | 12.369 | 24 | −56.15381 | 0.167 | 0.0000 |
| VASP | r2scan+rvv10 (spin) | 500 | Pd2O2 | 12.369 | 40 | −56.13822 |  | 0.0000 |
| VASP | r2scan+rvv10 | 500 | Pd2O2 | 12.369 | 40 | −56.13822 |  | 0.0000 |
| VASP | r2scan+rvv10 (spin) | 500 | Pd4O4 | 12.369 | 20 | −112.27782 |  | 0.0000 |
| VASP | r2scan+rvv10 | 600 | Pd2O2 | 12.369 | 216 | −56.14972 | 0.126 | 0.0000 |
| VASP | r2scan+rvv10 (spin) | 500 | K8Cr4O16 | 16.925 | 6 | −284.39742 |  | 0.3040 |
| VASP | r2scan+rvv10 | 600 | K8Cr4O16 | 15.991 | 5 | −284.65547 | 0.025 | 0.0145 |
| VASP | r2scan+rvv10 | 600 | K8Cr4O16 | 15.991 | 16 | −284.65645 | −0.056 | 0.0129 |
| VASP | r2scan+rvv10 | 600 | S1H2 | 650.000 | 1 | −14.82476 | −0.001 | 0.0001 |
| VASP | r2scan+rvv10 | 600 | S1H2 | 650.000 | 1 | −14.82476 | −0.001 | 0.0002 |
| VASP | r2scan+rvv10 | 600 | O1H2 | 650.000 | 1 | −15.06425 | −0.002 | 0.0013 |
| VASP | r2scan+rvv10 | 600 | O1H2 | 650.000 | 1 | −15.06427 | −0.002 | 0.0012 |
| VASP | r2scan+rvv10 (spin) | 500 | Cr4O6 | 9.773 | 13 | −125.14555 |  | 0.0436 |
| VASP | r2scan+rvv10 (spin) | 600 | Cr4O6 | 9.686 | 10 | −125.20748 | 0.102 | 0.0005 |
| VASP | r2scan+rvv10 | 500 | Cr4O6 | 9.686 | 13 | −117.00098 |  | 1.2994 |
| VASP | r2scan+rvv10 (spin) | 500 | Cr4O6 | 9.686 | 13 | −125.14691 |  | 0.0029 |
| VASP | r2scan+rvv10 (spin) | 500 | Cr4O6 | 9.686 | 13 | −125.13954 |  | 0.4577 |
| VASP | r2scan+rvv10 (spin) | 500 | Cr4O6 | 9.686 | 13 | −125.25606 |  | 0.2017 |
| VASP | r2scan+rvv10 (spin) | 500 | Cr4O6 | 9.686 | 13 | −125.39213 |  | 0.3998 |
| VASP | r2scan+rvv10 (spin) | 500 | Cr8O12 | 9.686 | 16 | −250.62409 |  | 0.5019 |
| VASP | r2scan+rvv10 (spin) | 600 | Cr4O6 | 9.569 | 10 | −125.51719 | 0.011 | 0.0075 |
| VASP | r2scan+rvv10 (spin) | 600 | Cr8O12 | 9.587 | 8 | −250.88161 | 0.011 | 0.0080 |
| VASP | r2scan+rvv10 (spin) | 500 | K2Cr2O4 | 12.026 | 14 | −90.05021 |  | 0.0015 |
| VASP | r2scan+rvv10 (spin) | 600 | K2Cr2O4 | 11.861 | 10 | −90.08221 | −0.075 | 0.0049 |
| VASP | r2scan+rvv10 | 500 | K2Cr2O4 | 11.861 | 14 | −85.34917 |  | 0.1841 |
| VASP | r2scan+rvv10 (spin) | 500 | K2Cr2O4 | 11.861 | 14 | −90.05726 |  | 0.0080 |
| VASP | r2scan+rvv10 (spin) | 500 | K2Cr2O4 | 11.861 | 14 | −90.05810 |  | 0.0057 |
| VASP | r2scan+rvv10 (spin) | 500 | K4Cr4O8 | 11.861 | 16 | −180.15226 |  | 0.1152 |
| VASP | r2scan+rvv10 (spin) | 500 | K4Cr4O8 | 11.861 | 16 | −180.15258 |  | 0.1160 |
| VASP | r2scan+rvv10 (spin) | 600 | K4Cr4O8 | 11.800 | 8 | −180.22134 | −0.050 | 0.0036 |
| VASP | r2scan+rvv10 (spin) | 500 | K8S4O16 | 15.361 | 6 | −247.31934 |  | 0.0981 |
| VASP | r2scan+rvv10 | 600 | K8S4O16 | 14.867 | 5 | −247.46121 | 0.054 | 0.0065 |
| VASP | r2scan+rvv10 | 600 | K8S4O16 | 14.867 | 16 | −247.46129 | 0.021 | 0.0091 |
